# Tests for magnetic moments: Ce3Tl2Zn2O9

The nominal charges in Ce3Tl2Zn2O9 are Ce +4, Tl +1, Zn +2 and O -2.

Our DFT code, spin-polarised r²SCAN, polymorph S22, seeded moments: parallel (some lines and columns)
Crystal: 64 atoms, lattice volume = 977.813 Å³
Starting moments: Σ|m| = 64 μB on 64 of 64 sites
Starting moments: Σ|m| = 64 μB on 64 of 64 sites; this step starts from the density that it was given
SCF iter   1: F=-216742.633363 eV  dr2=1.19e3  M=26.362 μB ∫|m|=31.366 μB
SCF iter   2: F=-217845.191505 eV  dr2=8.20e1  M=0.000 μB ∫|m|=10.130 μB
SCF iter  13: F=-217887.424223 eV  dr2=9.49e-4  M=0.000 μB ∫|m|=0.083 μB
SCF iter   7: F=-217887.425794 eV  dr2=4.27e-9  M=0.000 μB ∫|m|=0.000 μB
SCF converged after 18 iterations
Magnetization: 0.0000 μB (280.0000 up, 280.0000 down)
Absolute magnetization: 0.0031 μB (∫|ρ↑−ρ↓|, with the PAW one-centre terms)
E sigma→0 (E₀):  -217887.425793 eV
SCF converged after 25 iterations (18 of them on 376 bands)
Absolute magnetization: 0.0001 μB (∫|ρ↑−ρ↓|, with the PAW one-centre terms)
E sigma→0 (E₀):  -217887.425794 eV

Our DFT code, spin-polarised r²SCAN, polymorph S22, seeded moments: opposed 1 (some lines and columns)
Crystal: 64 atoms, lattice volume = 977.813 Å³
Starting moments: Σ|m| = 64 μB on 64 of 64 sites
Starting moments: Σ|m| = 64 μB on 64 of 64 sites; this step starts from the density that it was given
SCF iter   1: F=-216734.242839 eV  dr2=1.19e3  M=-2.692 μB ∫|m|=31.009 μB
SCF iter   2: F=-217844.764502 eV  dr2=8.14e1  M=0.000 μB ∫|m|=10.190 μB
SCF iter  13: F=-217887.425737 eV  dr2=2.68e-4  M=0.000 μB ∫|m|=0.022 μB
SCF iter   7: F=-217887.425794 eV  dr2=3.67e-9  M=0.000 μB ∫|m|=0.000 μB
SCF converged after 17 iterations
Magnetization: 0.0000 μB (280.0000 up, 280.0000 down)
Absolute magnetization: 0.0023 μB (∫|ρ↑−ρ↓|, with the PAW one-centre terms)
E sigma→0 (E₀):  -217887.425793 eV
SCF converged after 24 iterations (17 of them on 376 bands)
Absolute magnetization: 0.0001 μB (∫|ρ↑−ρ↓|, with the PAW one-centre terms)
E sigma→0 (E₀):  -217887.425794 eV

Our DFT code, spin-polarised r²SCAN, polymorph S22, seeded moments: opposed 2 (some lines and columns)
Crystal: 64 atoms, lattice volume = 977.813 Å³
Starting moments: Σ|m| = 64 μB on 64 of 64 sites
Starting moments: Σ|m| = 64 μB on 64 of 64 sites; this step starts from the density that it was given
SCF iter   1: F=-216708.266743 eV  dr2=1.22e3  M=10.426 μB ∫|m|=32.138 μB
SCF iter   2: F=-217844.067851 eV  dr2=8.24e1  M=0.000 μB ∫|m|=10.453 μB
SCF iter  13: F=-217887.425737 eV  dr2=2.44e-4  M=0.000 μB ∫|m|=0.028 μB
SCF iter   7: F=-217887.425794 eV  dr2=2.30e-9  M=0.000 μB ∫|m|=0.000 μB
SCF converged after 17 iterations
Magnetization: 0.0000 μB (280.0000 up, 280.0000 down)
Absolute magnetization: 0.0022 μB (∫|ρ↑−ρ↓|, with the PAW one-centre terms)
E sigma→0 (E₀):  -217887.425793 eV
SCF converged after 24 iterations (17 of them on 376 bands)
Absolute magnetization: 0.0001 μB (∫|ρ↑−ρ↓|, with the PAW one-centre terms)
E sigma→0 (E₀):  -217887.425794 eV

Our DFT code, spin-polarised r²SCAN, polymorph S27, seeded moments: parallel (some lines and columns)
Crystal: 64 atoms, lattice volume = 969.966 Å³
Starting moments: Σ|m| = 64 μB on 64 of 64 sites
Starting moments: Σ|m| = 64 μB on 64 of 64 sites; this step starts from the density that it was given
SCF iter   1: F=-216666.290461 eV  dr2=1.26e3  M=26.838 μB ∫|m|=31.763 μB
SCF iter   2: F=-217843.111594 eV  dr2=8.61e1  M=0.000 μB ∫|m|=10.066 μB
SCF iter  13: F=-217887.322305 eV  dr2=6.57e-4  M=0.000 μB ∫|m|=0.067 μB
SCF iter   6: F=-217887.322706 eV  dr2=5.56e-9  M=0.000 μB ∫|m|=0.000 μB
SCF converged after 18 iterations
Magnetization: 0.0000 μB (280.0000 up, 280.0000 down)
Absolute magnetization: 0.0018 μB (∫|ρ↑−ρ↓|, with the PAW one-centre terms)
E sigma→0 (E₀):  -217887.322705 eV
SCF converged after 24 iterations (18 of them on 376 bands)
Absolute magnetization: 0.0001 μB (∫|ρ↑−ρ↓|, with the PAW one-centre terms)
E sigma→0 (E₀):  -217887.322706 eV

Our DFT code, spin-polarised r²SCAN, polymorph S27, seeded moments: opposed 1 (some lines and columns)
Crystal: 64 atoms, lattice volume = 969.966 Å³
Starting moments: Σ|m| = 64 μB on 64 of 64 sites
Starting moments: Σ|m| = 64 μB on 64 of 64 sites; this step starts from the density that it was given
SCF iter   1: F=-216893.711027 eV  dr2=1.03e3  M=-1.588 μB ∫|m|=29.751 μB
SCF iter   2: F=-217847.439793 eV  dr2=7.56e1  M=0.000 μB ∫|m|=10.211 μB
SCF iter  13: F=-217887.322649 eV  dr2=2.40e-4  M=0.000 μB ∫|m|=0.021 μB
SCF iter   7: F=-217887.322706 eV  dr2=1.95e-9  M=0.000 μB ∫|m|=0.000 μB
SCF converged after 17 iterations
Magnetization: 0.0000 μB (280.0000 up, 280.0000 down)
Absolute magnetization: 0.0023 μB (∫|ρ↑−ρ↓|, with the PAW one-centre terms)
E sigma→0 (E₀):  -217887.322705 eV
SCF converged after 24 iterations (17 of them on 376 bands)
Absolute magnetization: 0.0001 μB (∫|ρ↑−ρ↓|, with the PAW one-centre terms)
E sigma→0 (E₀):  -217887.322706 eV

Our DFT code, spin-polarised r²SCAN, polymorph S27, seeded moments: opposed 2 (some lines and columns)
Crystal: 64 atoms, lattice volume = 969.966 Å³
Starting moments: Σ|m| = 64 μB on 64 of 64 sites
Starting moments: Σ|m| = 64 μB on 64 of 64 sites; this step starts from the density that it was given
SCF iter   1: F=-216836.180024 eV  dr2=1.09e3  M=5.459 μB ∫|m|=29.816 μB
SCF iter   2: F=-217846.488734 eV  dr2=7.77e1  M=0.000 μB ∫|m|=9.672 μB
SCF iter  12: F=-217887.322402 eV  dr2=8.14e-4  M=0.000 μB ∫|m|=0.044 μB
SCF iter   6: F=-217887.322706 eV  dr2=9.59e-9  M=0.000 μB ∫|m|=0.000 μB
SCF converged after 17 iterations
Magnetization: 0.0000 μB (280.0000 up, 280.0000 down)
Absolute magnetization: 0.0017 μB (∫|ρ↑−ρ↓|, with the PAW one-centre terms)
E sigma→0 (E₀):  -217887.322705 eV
SCF converged after 23 iterations (17 of them on 376 bands)
Absolute magnetization: 0.0001 μB (∫|ρ↑−ρ↓|, with the PAW one-centre terms)
E sigma→0 (E₀):  -217887.322706 eV

Our DFT code, spin-polarised r²SCAN, polymorph S33, seeded moments: parallel (some lines and columns)
Crystal: 64 atoms, lattice volume = 949.365 Å³
Starting moments: Σ|m| = 64 μB on 64 of 64 sites
Starting moments: Σ|m| = 64 μB on 64 of 64 sites; this step starts from the density that it was given
SCF iter   1: F=-216918.867178 eV  dr2=1.01e3  M=24.201 μB ∫|m|=30.007 μB
SCF iter   2: F=-217846.223528 eV  dr2=7.72e1  M=0.491 μB ∫|m|=9.997 μB
SCF iter  13: F=-217887.063691 eV  dr2=2.65e-4  M=0.000 μB ∫|m|=0.050 μB
SCF iter   7: F=-217887.063783 eV  dr2=2.32e-9  M=0.000 μB ∫|m|=0.000 μB
SCF converged after 17 iterations
Magnetization: 0.0000 μB (280.0000 up, 280.0000 down)
Absolute magnetization: 0.0023 μB (∫|ρ↑−ρ↓|, with the PAW one-centre terms)
E sigma→0 (E₀):  -217887.063782 eV
SCF converged after 24 iterations (17 of them on 376 bands)
Absolute magnetization: 0.0000 μB (∫|ρ↑−ρ↓|, with the PAW one-centre terms)
E sigma→0 (E₀):  -217887.063783 eV

Our DFT code, spin-polarised r²SCAN, polymorph S33, seeded moments: opposed 1 (some lines and columns)
Crystal: 64 atoms, lattice volume = 949.365 Å³
Starting moments: Σ|m| = 64 μB on 64 of 64 sites
Starting moments: Σ|m| = 64 μB on 64 of 64 sites; this step starts from the density that it was given
SCF iter   1: F=-217015.994220 eV  dr2=9.06e2  M=-3.323 μB ∫|m|=28.365 μB
SCF iter   2: F=-217849.193330 eV  dr2=7.07e1  M=0.000 μB ∫|m|=10.505 μB
SCF iter  13: F=-217887.063730 eV  dr2=2.13e-4  M=0.000 μB ∫|m|=0.027 μB
SCF iter   7: F=-217887.063783 eV  dr2=2.20e-9  M=0.000 μB ∫|m|=0.000 μB
SCF converged after 17 iterations
Magnetization: 0.0000 μB (280.0000 up, 280.0000 down)
Absolute magnetization: 0.0019 μB (∫|ρ↑−ρ↓|, with the PAW one-centre terms)
E sigma→0 (E₀):  -217887.063782 eV
SCF converged after 24 iterations (17 of them on 376 bands)
Absolute magnetization: 0.0000 μB (∫|ρ↑−ρ↓|, with the PAW one-centre terms)
E sigma→0 (E₀):  -217887.063783 eV

Our DFT code, spin-polarised r²SCAN, polymorph S33, seeded moments: opposed 2 (some lines and columns)
Crystal: 64 atoms, lattice volume = 949.365 Å³
Starting moments: Σ|m| = 64 μB on 64 of 64 sites
Starting moments: Σ|m| = 64 μB on 64 of 64 sites; this step starts from the density that it was given
SCF iter   1: F=-216950.896786 eV  dr2=9.73e2  M=-6.157 μB ∫|m|=28.780 μB
SCF iter   2: F=-217847.915438 eV  dr2=7.37e1  M=0.000 μB ∫|m|=9.795 μB
SCF iter  13: F=-217887.063744 eV  dr2=1.63e-4  M=0.000 μB ∫|m|=0.020 μB
SCF iter   7: F=-217887.063783 eV  dr2=1.99e-9  M=0.000 μB ∫|m|=0.000 μB
SCF converged after 17 iterations
Magnetization: 0.0000 μB (280.0000 up, 280.0000 down)
Absolute magnetization: 0.0018 μB (∫|ρ↑−ρ↓|, with the PAW one-centre terms)
E sigma→0 (E₀):  -217887.063782 eV
SCF converged after 24 iterations (17 of them on 376 bands)
Absolute magnetization: 0.0000 μB (∫|ρ↑−ρ↓|, with the PAW one-centre terms)
E sigma→0 (E₀):  -217887.063783 eV

Our DFT code, spin-polarised r²SCAN, polymorph S40, seeded moments: parallel (some lines and columns)
Crystal: 64 atoms, lattice volume = 949.280 Å³
Starting moments: Σ|m| = 64 μB on 64 of 64 sites
Starting moments: Σ|m| = 64 μB on 64 of 64 sites; this step starts from the density that it was given
SCF iter   1: F=-216871.940033 eV  dr2=1.05e3  M=23.935 μB ∫|m|=29.781 μB
SCF iter   2: F=-217845.610191 eV  dr2=7.89e1  M=0.404 μB ∫|m|=9.916 μB
SCF iter  13: F=-217887.048970 eV  dr2=2.88e-4  M=0.000 μB ∫|m|=0.050 μB
SCF iter   7: F=-217887.049083 eV  dr2=2.35e-9  M=0.000 μB ∫|m|=0.000 μB
SCF converged after 17 iterations
Magnetization: 0.0000 μB (280.0000 up, 280.0000 down)
Absolute magnetization: 0.0026 μB (∫|ρ↑−ρ↓|, with the PAW one-centre terms)
E sigma→0 (E₀):  -217887.049082 eV
SCF converged after 24 iterations (17 of them on 376 bands)
Absolute magnetization: 0.0000 μB (∫|ρ↑−ρ↓|, with the PAW one-centre terms)
E sigma→0 (E₀):  -217887.049083 eV

Our DFT code, spin-polarised r²SCAN, polymorph S40, seeded moments: opposed 1 (some lines and columns)
Crystal: 64 atoms, lattice volume = 949.280 Å³
Starting moments: Σ|m| = 64 μB on 64 of 64 sites
Starting moments: Σ|m| = 64 μB on 64 of 64 sites; this step starts from the density that it was given
SCF iter   1: F=-217019.533195 eV  dr2=9.04e2  M=-7.984 μB ∫|m|=29.164 μB
SCF iter   2: F=-217849.120446 eV  dr2=7.09e1  M=0.000 μB ∫|m|=10.529 μB
SCF iter  13: F=-217887.049032 eV  dr2=1.92e-4  M=0.000 μB ∫|m|=0.027 μB
SCF iter   7: F=-217887.049083 eV  dr2=2.06e-9  M=0.000 μB ∫|m|=0.000 μB
SCF converged after 17 iterations
Magnetization: 0.0000 μB (280.0000 up, 280.0000 down)
Absolute magnetization: 0.0023 μB (∫|ρ↑−ρ↓|, with the PAW one-centre terms)
E sigma→0 (E₀):  -217887.049082 eV
SCF converged after 24 iterations (17 of them on 376 bands)
Absolute magnetization: 0.0000 μB (∫|ρ↑−ρ↓|, with the PAW one-centre terms)
E sigma→0 (E₀):  -217887.049083 eV

Our DFT code, spin-polarised r²SCAN, polymorph S40, seeded moments: opposed 2 (some lines and columns)
Crystal: 64 atoms, lattice volume = 949.280 Å³
Starting moments: Σ|m| = 64 μB on 64 of 64 sites
Starting moments: Σ|m| = 64 μB on 64 of 64 sites; this step starts from the density that it was given
SCF iter   1: F=-216916.493016 eV  dr2=1.01e3  M=-2.573 μB ∫|m|=30.049 μB
SCF iter   2: F=-217847.362336 eV  dr2=7.49e1  M=0.000 μB ∫|m|=10.381 μB
SCF iter  12: F=-217887.048825 eV  dr2=6.52e-4  M=0.000 μB ∫|m|=0.056 μB
SCF iter   7: F=-217887.049083 eV  dr2=4.65e-9  M=0.000 μB ∫|m|=0.000 μB
SCF converged after 16 iterations
Magnetization: 0.0000 μB (280.0000 up, 280.0000 down)
Absolute magnetization: 0.0033 μB (∫|ρ↑−ρ↓|, with the PAW one-centre terms)
E sigma→0 (E₀):  -217887.049082 eV
SCF converged after 23 iterations (16 of them on 376 bands)
Absolute magnetization: 0.0001 μB (∫|ρ↑−ρ↓|, with the PAW one-centre terms)
E sigma→0 (E₀):  -217887.049083 eV

Our DFT code, spin-polarised r²SCAN, polymorph S44, seeded moments: parallel (some lines and columns)
Crystal: 64 atoms, lattice volume = 972.212 Å³
Starting moments: Σ|m| = 64 μB on 64 of 64 sites
Starting moments: Σ|m| = 64 μB on 64 of 64 sites; this step starts from the density that it was given
SCF iter   1: F=-216646.740143 eV  dr2=1.28e3  M=26.779 μB ∫|m|=31.786 μB
SCF iter   2: F=-217842.691928 eV  dr2=8.70e1  M=0.000 μB ∫|m|=10.095 μB
SCF iter  13: F=-217887.226553 eV  dr2=2.62e-3  M=0.000 μB ∫|m|=0.083 μB
SCF iter   6: F=-217887.229472 eV  dr2=8.31e-9  M=0.000 μB ∫|m|=0.000 μB
SCF converged after 18 iterations
Magnetization: 0.0000 μB (280.0000 up, 280.0000 down)
Absolute magnetization: 0.0027 μB (∫|ρ↑−ρ↓|, with the PAW one-centre terms)
E sigma→0 (E₀):  -217887.229471 eV
SCF converged after 24 iterations (18 of them on 376 bands)
Absolute magnetization: 0.0001 μB (∫|ρ↑−ρ↓|, with the PAW one-centre terms)
E sigma→0 (E₀):  -217887.229472 eV

Our DFT code, spin-polarised r²SCAN, polymorph S44, seeded moments: opposed 1 (some lines and columns)
Crystal: 64 atoms, lattice volume = 972.212 Å³
Starting moments: Σ|m| = 64 μB on 64 of 64 sites
Starting moments: Σ|m| = 64 μB on 64 of 64 sites; this step starts from the density that it was given
SCF iter   1: F=-216808.763266 eV  dr2=1.12e3  M=-2.393 μB ∫|m|=30.452 μB
SCF iter   2: F=-217845.897887 eV  dr2=7.90e1  M=-0.000 μB ∫|m|=10.189 μB
SCF iter  12: F=-217887.229139 eV  dr2=8.42e-4  M=0.000 μB ∫|m|=0.043 μB
SCF iter   6: F=-217887.229472 eV  dr2=1.22e-8  M=0.000 μB ∫|m|=0.000 μB
SCF converged after 17 iterations
Magnetization: 0.0000 μB (280.0000 up, 280.0000 down)
Absolute magnetization: 0.0017 μB (∫|ρ↑−ρ↓|, with the PAW one-centre terms)
E sigma→0 (E₀):  -217887.229471 eV
SCF converged after 23 iterations (17 of them on 376 bands)
Absolute magnetization: 0.0001 μB (∫|ρ↑−ρ↓|, with the PAW one-centre terms)
E sigma→0 (E₀):  -217887.229472 eV

Our DFT code, spin-polarised r²SCAN, polymorph S44, seeded moments: opposed 2 (some lines and columns)
Crystal: 64 atoms, lattice volume = 972.212 Å³
Starting moments: Σ|m| = 64 μB on 64 of 64 sites
Starting moments: Σ|m| = 64 μB on 64 of 64 sites; this step starts from the density that it was given
SCF iter   1: F=-216730.244481 eV  dr2=1.20e3  M=1.040 μB ∫|m|=31.981 μB
SCF iter   2: F=-217844.378917 eV  dr2=8.21e1  M=0.000 μB ∫|m|=10.611 μB
SCF iter  13: F=-217887.227975 eV  dr2=9.36e-4  M=0.000 μB ∫|m|=0.050 μB
SCF iter   7: F=-217887.229472 eV  dr2=1.98e-9  M=0.000 μB ∫|m|=0.000 μB
SCF converged after 18 iterations
Magnetization: 0.0000 μB (280.0000 up, 280.0000 down)
Absolute magnetization: 0.0025 μB (∫|ρ↑−ρ↓|, with the PAW one-centre terms)
E sigma→0 (E₀):  -217887.229471 eV
SCF converged after 25 iterations (18 of them on 376 bands)
Absolute magnetization: 0.0001 μB (∫|ρ↑−ρ↓|, with the PAW one-centre terms)
E sigma→0 (E₀):  -217887.229472 eV

Our DFT code, spin-polarised r²SCAN, polymorph S45, seeded moments: parallel (some lines and columns)
Crystal: 64 atoms, lattice volume = 971.926 Å³
Starting moments: Σ|m| = 64 μB on 64 of 64 sites
Starting moments: Σ|m| = 64 μB on 64 of 64 sites; this step starts from the density that it was given
SCF iter   1: F=-216622.015681 eV  dr2=1.31e3  M=27.050 μB ∫|m|=31.893 μB
SCF iter   2: F=-217842.341914 eV  dr2=8.79e1  M=0.000 μB ∫|m|=10.072 μB
SCF iter  13: F=-217887.211527 eV  dr2=1.17e-3  M=0.000 μB ∫|m|=0.062 μB
SCF iter   7: F=-217887.212127 eV  dr2=2.01e-9  M=0.000 μB ∫|m|=0.000 μB
SCF converged after 18 iterations
Magnetization: 0.0000 μB (280.0000 up, 280.0000 down)
Absolute magnetization: 0.0028 μB (∫|ρ↑−ρ↓|, with the PAW one-centre terms)
E sigma→0 (E₀):  -217887.212126 eV
SCF converged after 25 iterations (18 of them on 376 bands)
Absolute magnetization: 0.0001 μB (∫|ρ↑−ρ↓|, with the PAW one-centre terms)
E sigma→0 (E₀):  -217887.212127 eV

Our DFT code, spin-polarised r²SCAN, polymorph S45, seeded moments: opposed 1 (some lines and columns)
Crystal: 64 atoms, lattice volume = 971.926 Å³
Starting moments: Σ|m| = 64 μB on 64 of 64 sites
Starting moments: Σ|m| = 64 μB on 64 of 64 sites; this step starts from the density that it was given
SCF iter   1: F=-216879.039640 eV  dr2=1.05e3  M=-3.424 μB ∫|m|=29.949 μB
SCF iter   2: F=-217847.472144 eV  dr2=7.60e1  M=0.000 μB ∫|m|=10.261 μB
SCF iter  12: F=-217887.210755 eV  dr2=1.16e-3  M=0.000 μB ∫|m|=0.036 μB
SCF iter   6: F=-217887.212127 eV  dr2=1.69e-8  M=0.000 μB ∫|m|=0.000 μB
SCF converged after 17 iterations
Magnetization: 0.0000 μB (280.0000 up, 280.0000 down)
Absolute magnetization: 0.0021 μB (∫|ρ↑−ρ↓|, with the PAW one-centre terms)
E sigma→0 (E₀):  -217887.212126 eV
SCF converged after 23 iterations (17 of them on 376 bands)
Absolute magnetization: 0.0001 μB (∫|ρ↑−ρ↓|, with the PAW one-centre terms)
E sigma→0 (E₀):  -217887.212127 eV

Our DFT code, spin-polarised r²SCAN, polymorph S45, seeded moments: opposed 2 (some lines and columns)
Crystal: 64 atoms, lattice volume = 971.926 Å³
Starting moments: Σ|m| = 64 μB on 64 of 64 sites
Starting moments: Σ|m| = 64 μB on 64 of 64 sites; this step starts from the density that it was given
SCF iter   1: F=-216823.635208 eV  dr2=1.10e3  M=-5.210 μB ∫|m|=30.355 μB
SCF iter   2: F=-217846.301222 eV  dr2=7.84e1  M=0.000 μB ∫|m|=10.029 μB
SCF iter  14: F=-217887.210807 eV  dr2=6.86e-4  M=0.000 μB ∫|m|=0.035 μB
SCF iter   7: F=-217887.212127 eV  dr2=2.83e-9  M=0.000 μB ∫|m|=0.000 μB
SCF converged after 19 iterations
Magnetization: 0.0000 μB (280.0000 up, 280.0000 down)
Absolute magnetization: 0.0026 μB (∫|ρ↑−ρ↓|, with the PAW one-centre terms)
E sigma→0 (E₀):  -217887.212126 eV
SCF converged after 26 iterations (19 of them on 376 bands)
Absolute magnetization: 0.0001 μB (∫|ρ↑−ρ↓|, with the PAW one-centre terms)
E sigma→0 (E₀):  -217887.212127 eV

Our DFT code, spin-polarised r²SCAN, polymorph S84, seeded moments: parallel (some lines and columns)
Crystal: 64 atoms, lattice volume = 947.563 Å³
Starting moments: Σ|m| = 64 μB on 64 of 64 sites
Starting moments: Σ|m| = 64 μB on 64 of 64 sites; this step starts from the density that it was given
SCF iter   1: F=-216854.627812 eV  dr2=1.07e3  M=24.367 μB ∫|m|=30.004 μB
SCF iter   2: F=-217845.293577 eV  dr2=7.92e1  M=0.424 μB ∫|m|=9.957 μB
SCF iter  13: F=-217886.806617 eV  dr2=1.37e-3  M=0.000 μB ∫|m|=0.074 μB
SCF iter   7: F=-217886.807534 eV  dr2=2.19e-9  M=0.000 μB ∫|m|=0.000 μB
SCF converged after 18 iterations
Magnetization: 0.0000 μB (280.0000 up, 280.0000 down)
Absolute magnetization: 0.0024 μB (∫|ρ↑−ρ↓|, with the PAW one-centre terms)
E sigma→0 (E₀):  -217886.807534 eV
SCF converged after 25 iterations (18 of them on 376 bands)
Absolute magnetization: 0.0000 μB (∫|ρ↑−ρ↓|, with the PAW one-centre terms)

Our DFT code, spin-polarised r²SCAN, polymorph S84, seeded moments: opposed 1 (some lines and columns)
Crystal: 64 atoms, lattice volume = 947.563 Å³
Starting moments: Σ|m| = 64 μB on 64 of 64 sites
Starting moments: Σ|m| = 64 μB on 64 of 64 sites; this step starts from the density that it was given
SCF iter   1: F=-216999.750232 eV  dr2=9.23e2  M=-6.111 μB ∫|m|=28.890 μB
SCF iter   2: F=-217849.038883 eV  dr2=7.11e1  M=0.000 μB ∫|m|=10.591 μB
SCF iter  13: F=-217886.807487 eV  dr2=1.67e-4  M=0.000 μB ∫|m|=0.028 μB
SCF iter   7: F=-217886.807534 eV  dr2=1.88e-9  M=0.000 μB ∫|m|=0.000 μB
SCF converged after 17 iterations
Magnetization: 0.0000 μB (280.0000 up, 280.0000 down)
Absolute magnetization: 0.0023 μB (∫|ρ↑−ρ↓|, with the PAW one-centre terms)
E sigma→0 (E₀):  -217886.807534 eV
SCF converged after 24 iterations (17 of them on 376 bands)
Absolute magnetization: 0.0001 μB (∫|ρ↑−ρ↓|, with the PAW one-centre terms)

Our DFT code, spin-polarised r²SCAN, polymorph S84, seeded moments: opposed 2 (some lines and columns)
Crystal: 64 atoms, lattice volume = 947.563 Å³
Starting moments: Σ|m| = 64 μB on 64 of 64 sites
Starting moments: Σ|m| = 64 μB on 64 of 64 sites; this step starts from the density that it was given
SCF iter   1: F=-217002.995458 eV  dr2=9.20e2  M=-6.790 μB ∫|m|=27.860 μB
SCF iter   2: F=-217849.147139 eV  dr2=7.09e1  M=0.000 μB ∫|m|=9.968 μB
SCF iter  13: F=-217886.807498 eV  dr2=1.48e-4  M=0.000 μB ∫|m|=0.022 μB
SCF iter   7: F=-217886.807534 eV  dr2=1.35e-9  M=0.000 μB ∫|m|=0.000 μB
SCF converged after 17 iterations
Magnetization: 0.0000 μB (280.0000 up, 280.0000 down)
Absolute magnetization: 0.0021 μB (∫|ρ↑−ρ↓|, with the PAW one-centre terms)
E sigma→0 (E₀):  -217886.807534 eV
SCF converged after 24 iterations (17 of them on 376 bands)
Absolute magnetization: 0.0001 μB (∫|ρ↑−ρ↓|, with the PAW one-centre terms)
